# Thermal conductivity of the lattice: Sr3V5F26, polymorph S42

The nominal charges in Sr3V5F26 are Sr +2, V +4 and F -1.

Thermal conductivity of the lattice of polymorph S42, from three-phonon and isotope scattering in the learned potential (phono3py, relaxation times, with the terms between branches)
| T (K) | Mean over directions (W/(m K)) | Share from coherence between branches |
| --- | --- | --- |
| 100 | 0.534 | 45% |
| 200 | 0.567 | 71% |
| 300 | 0.626 | 81% |
| 600 | 0.727 | 90% |
| 900 | 0.780 | 94% |

At 300 K, in W/(m K)
| Mean | Error bar | Along a | Along b | Along c | Mean with 30 nm grains |
| --- | --- | --- | --- | --- | --- |
| 0.63 | ±0.05 | 0.572 | 0.707 | 0.609 | 0.618 |

Sources of the error bar of S42, added in quadrature
| Source | Arithmetic | Change (W/(m K)) |
| --- | --- | --- |
| Mesh, carried on to an endless one | (0.626 − 0.608)/(∛(160/60) − 1) | 0.047 |
| Range of the constants | 0.609 − 0.608 | 0.001 |

Diffusivity κ/C and effusivity √(κC) of S42, from the mean conductivity and the harmonic heat capacity
| T (K) | κ (W/(m K)) | C (MJ/(m³ K)) | Diffusivity (mm²/s) | Effusivity (W √s/(m² K)) |
| --- | --- | --- | --- | --- |
| 100 | 0.534 | 1.24 | 0.430 | 810 |
| 300 | 0.626 | 2.40 | 0.261 | 1230 |
| 600 | 0.727 | 2.78 | 0.262 | 1420 |

The modes of S42 at 300 K, with medians weighted by the heat carried as particles
| Median frequency (THz) | Speed (km/s) | Lifetime (ps) | Mean free path (nm) |
| --- | --- | --- | --- |
| 1.6 | 1.03 | 0.65 | 0.59 |

Anharmonicity of S42
| T (K) | Width ÷ frequency, capped at 100%, mean by heat capacity | Heat capacity in overdamped modes | Anharmonic share of the rms force |
| --- | --- | --- | --- |
| 100 | 3.4% | 0.0% | 21% |
| 300 | 8.2% | 0.0% | 37% |
| 600 | 15.1% | 0.4% | 50% |

Limits and warnings
The bar is the mean's alone, and covers the mesh and the range of the third-order constants, but those constants weren't tested against DFT for S42. It doesn't cover the harmonic supercell's size, four-phonon scattering, the shift of frequencies with temperature or defects, which may matter more.
In S42 the modes' widths at 300 K average 8% of their frequencies, counting none as over 100%, and modes wider than their frequency hold 0.0% of the heat capacity. The theory takes the widths to be small, so the value is far rougher than its bar.
For these phonons DFT's structure of S42 was relaxed afresh in the learned potential, which changed it by 3.5% in volume and up to 0.86 Å in an atom's place. The phonons are those of the result, which can differ from the search's structure too.
The potential has no spins, so magnetic order, its heat capacity and its coupling to the lattice are left out.
In S42 50% of the rms force at 600 K isn't harmonic, so its values at that temperature and above are rough.
For F in S42 40% of the rms force isn't harmonic at 300 K, so that element's motion is rough from there.
No separate long-range electric term is added to the phonons, so the splitting of longitudinal from transverse optical modes is missing at Γ and rough near it.
The values are for a perfect crystal, and assume that the phase survives at each temperature.

Wall time and hardware
The test of anharmonicity, the third-order constants and phono3py's three runs, in the learned potential, for S42 (34 atoms in the cell): 965 s on one H100 and 20 CPU cores, both shared with up to five other calculations.


Relaxed in the learned potential, S42 has the same structure as S33 and S4, with no atom over 0.01 Å from its counterpart. So
  these values are that one structure's, and can't tell those polymorphs apart.

The terms between branches here have Lorentzian lines, which overstate the pairs of modes that lie far apart in frequency. A rough
  test took the modes as damped oscillators instead, with 16 wave vectors, a small supercell and the widths found before. At 300 K
  it lowers the mean conductivity of S42 by 14%, or 17% in the worst direction. So the values with Lorentzians are probably too
  high by about that much, which their bars don't cover.

